# A search for hops corrected by DFT for S1: Mg5Sb4S2O9

Its self-consistent runs
| Program | Functional | Cutoff (eV) | Cell | Å³/atom | k-points | Energy (eV) | Pressure (GPa) | Largest force (eV/Å) |
| --- | --- | --- | --- | --- | --- | --- | --- | --- |
| VASP | r2scan+rvv10 (charge -2) | 600 | Mg19Sb16O36S8 | 16.359 | 1 | −899.43334 | 1.553 | 0.2476 |
| VASP | r2scan+rvv10 (charge -2) | 600 | Mg19Sb16O36S8 | 16.359 | 1 | −899.47792 | 1.436 | 0.1105 |
| VASP | r2scan+rvv10 (charge -2) | 600 | Mg19Sb16O36S8 | 16.359 | 1 | −897.70088 | 1.795 | 0.3569 |
| VASP | r2scan+rvv10 (charge -2) | 600 | Mg19Sb16O36S8 | 16.359 | 1 | −897.81806 | 2.008 | 0.3168 |
| VASP | r2scan+rvv10 (charge -2) | 600 | Mg19Sb16O36S8 | 16.359 | 1 | −897.83194 | 1.926 | 0.2264 |
| VASP | r2scan+rvv10 (charge -2) | 600 | Mg19Sb16O36S8 | 16.359 | 1 | −897.71480 | 1.380 | 0.3776 |
| VASP | r2scan+rvv10 (charge -2) | 600 | Mg19Sb16O36S8 | 16.359 | 1 | −897.79689 | 1.429 | 0.1277 |
| VASP | r2scan+rvv10 (charge -2) | 600 | Mg19Sb16O36S8 | 16.359 | 1 | −897.62815 | 1.881 | 0.3013 |
| VASP | r2scan+rvv10 (charge -2) | 600 | Mg19Sb16O36S8 | 16.359 | 1 | −897.66660 | 1.993 | 0.5782 |
| VASP | r2scan+rvv10 (charge -2) | 600 | Mg19Sb16O36S8 | 16.359 | 1 | −897.67307 | 1.819 | 0.2490 |
| VASP | r2scan+rvv10 (charge -2) | 600 | Mg19Sb16O36S8 | 16.359 | 1 | −897.69853 | 1.868 | 0.1394 |
| VASP | r2scan+rvv10 (charge -2) | 600 | Mg19Sb16O36S8 | 16.359 | 1 | −897.84034 | 1.678 | 0.3812 |
| VASP | r2scan+rvv10 (charge -2) | 600 | Mg19Sb16O36S8 | 16.359 | 1 | −897.92398 | 1.679 | 0.1617 |
